# Inelastic neutron scattering: Zn5Fe5Co5Br24O3, polymorph S533

The nominal charges in Zn5Fe5Co5Br24O3 are Zn +2, Fe +2, Co +2, Br -1 and O -2.

Inelastic neutron scattering of polymorph S533: peaks of a powder's coherent one-phonon spectrum at 20 K, from the learned potential's phonons, averaged over Q from 2 to 10 1/Å
A peak is a bin, 1.03 meV wide, that stands over three combined standard errors above the dip between it and any higher one. The search starts after the first bin that lies wholly above 0.1 THz, and at most the ten highest are listed.
| Energy (meV) | THz | S (fm² per meV and atom) | Standard error of S over ten batches of directions |
| --- | --- | --- | --- |
| 4.6 | 1.12 | 0.2300 | ±0.0104 |
| 8.8 | 2.12 | 0.2602 | ±0.0059 |
| 12.9 | 3.11 | 0.2210 | ±0.0034 |
| 19.1 | 4.61 | 0.1669 | ±0.0036 |
| 26.3 | 6.35 | 0.0665 | ±0.0014 |
| 31.4 | 7.60 | 0.0181 | ±0.0004 |
| 33.5 | 8.10 | 0.0145 | ±0.0005 |
| 39.7 | 9.59 | 0.0229 | ±0.0005 |
| 51.0 | 12.33 | 0.0204 | ±0.0005 |
| 65.4 | 15.82 | 0.0143 | ±0.0003 |

Limits and warnings
The bars cover the sampling alone. Incoherent scattering, absorption, scattering by several phonons and the modes' widths are left out, as is which Q and E an instrument can reach.
For these phonons DFT's structure of S533 was relaxed afresh in the learned potential, which changed it by 0.4% in volume and up to 0.60 Å in an atom's place. The phonons are those of the result, which can differ from the search's structure too.
In S533 43% of the rms force at 600 K isn't harmonic, so its values at that temperature and above are rough.
No separate long-range electric term is added to the phonons, so the splitting of longitudinal from transverse optical modes is missing at Γ and rough near it.
The potential has no spins, and magnetic scattering is left out.

Wall time and hardware
The phonons, the pair distributions and the neutron spectra together, in the learned potential, for S533 (42 atoms in the cell): 42 s on one H100 and 20 CPU cores, both shared with up to five other calculations.
